# Thermal expansion and heat capacity: Np4P3Cl7, polymorph S2

The nominal charges in Np4P3Cl7 are Np +4, P -3 and Cl -1.

Thermal expansion and heat capacity of polymorph S2, from harmonic phonons in PET-OMat
| T (K) | Heat capacity at a fixed cell (J/(K mol of atoms)) | Vibrational entropy (J/(K mol of atoms)) |
| --- | --- | --- |
| 50 | 9.09 | 6.24 |
| 100 | 16.71 | 15.17 |
| 150 | 20.31 | 22.72 |
| 200 | 22.04 | 28.83 |
| 250 | 22.98 | 33.86 |
| 300 | 23.53 | 38.10 |
| 350 | 23.87 | 41.75 |
| 400 | 24.11 | 44.96 |
| 450 | 24.27 | 47.80 |
| 500 | 24.39 | 50.37 |
| 600 | 24.54 | 54.83 |
| 700 | 24.64 | 58.62 |
| 800 | 24.70 | 61.92 |
| 900 | 24.75 | 64.83 |
| 1000 | 24.78 | 67.44 |

Limits and warnings
Polymorph S2's thermal expansion couldn't be calculated. It has atoms that moved by 0.19 Å under one sign of the xx strain and 0.03 Å under the other, and so fell into another minimum, which spoils the derivatives with strain.
For these phonons DFT's structure of S2 was relaxed afresh in PET-OMat, which changed it by −0.8% in volume and up to 0.39 Å in an atom's place. The phonons are those of the result, which can differ from the search's structure too.
With the force constants interpolated between the supercell's own wave vectors, S2 has imaginary modes down to 0.12i THz, which are left out of any sum that meets them. At q = (0, 0, 1/6) in the conventional cell's reciprocal axes, interpolation gives 0.12i THz, and a supercell that holds that wave vector gives 0.12i THz. So the potential has a weak instability there, and values that hang on the lowest modes are unsure.
The potential has no spins, so magnetic order, its heat capacity and its coupling to the lattice are left out.
No separate long-range electric term is added to the phonons, so the splitting of longitudinal from transverse optical modes is missing at Γ and rough near it.
Values above room temperature assume that the phase survives. The electrons' heat capacity is left out.

Potential
The potential here is PET-OMat (pet-omat-s v1.0.0), an open one that learned PBE and covers these elements. It has no spin–orbit coupling, and no bar covers that. Np is given a mass of 237.05, and the heat and damage of radioactive decay are left out.

Wall time and hardware
The relaxation and the phonons at rest, under strain and at each volume, with their tests, in PET-OMat, for S2 (42 atoms in the cell): 1,144 s on 60 CPU cores, of which the potential used 32.
